# Charges and bonding: TiSi3PbSe9, polymorph S59

Calculated with VASP (r²SCAN+rVV10, r²SCAN and HSE06).

The nominal charges in TiSi3PbSe9 are Ti +4, Si +4, Pb +2 and Se -2.

Charges and bonding of TiSi3PbSe9 in polymorph S59
Structure: S59 (P1), 28 atoms
Method: Bader basins of the density in r²SCAN with rVV10, by critic2

Bader charges (e) and basin volumes (Å³), as each element's mean (± is the change with lighter settings and to HSE06, and at least 0.01)
Ti: +1.66 ± 0.04, nominal charge +4, volume 10.7, sites from +1.64 to +1.68
Si: +2.07 ± 0.02, nominal charge +4, volume 9.2, sites from +2.04 to +2.08
Pb: +0.97 ± 0.03, nominal charge +2, volume 26.4, sites from +0.96 to +0.99
Se: -0.98 ± 0.01, nominal charge -2, volume 36.8, sites from -1.06 to -0.77
Nominal charges are assumed with the formula, for every polymorph alike, and need not be this structure's oxidation states

Hirshfeld charges (e), as each element's mean
Ti +0.25, Si +0.19, Pb +0.35, Se -0.13

Least density on the line between neighbours (e/Å³), as a mean, with their mean distance and the ELF there
Si–Se: 0.63 at 2.29 Å, ELF 0.89
Ti–Se: 0.42 at 2.56 Å, ELF 0.38
Pb–Se: 0.19 at 3.15 Å, ELF 0.23
Si–Pb: 0.11 at 3.41 Å, ELF 0.10
Ti–Pb: 0.10 at 3.73 Å, ELF 0.13
Only the outer shell of Si counts in this ELF, which raises it beside that element even where a bond is ionic. A high value there doesn't show covalent bonding.

Range of the smooth density's electrostatic energy at the nuclei, among each element's sites (eV; not core levels: no exchange, correlation or one-centre terms)
Ti 0.30, Si 0.38, Pb 0.07, Se 0.79

Wall time and hardware
Rough PBE steps, only to start the orbitals (for the charges), in VASP at 600 eV, 28 atoms of S59 (P1), 8 k-points, 120 bands: 119 s on 16 CPU cores (AMD EPYC)
r²SCAN+rVV10, self-consistent (for the charges), in VASP at 600 eV, 28 atoms of S59 (P1), 8 k-points, 120 bands: 244 s on 16 CPU cores (AMD EPYC)
r²SCAN+rVV10, ELF of converged orbitals (for the charges), in VASP at 600 eV, 28 atoms of S59 (P1), 8 k-points, 120 bands: 10 s on 16 CPU cores (AMD EPYC)
Rough PBE steps, only to start the orbitals (for the charges' error bars), in VASP at 500 eV, 28 atoms of S59 (P1), 4 k-points, 120 bands: 28 s on 16 CPU cores (AMD EPYC)
r²SCAN, self-consistent (for the charges' error bars), in VASP at 500 eV, 28 atoms of S59 (P1), 4 k-points, 120 bands: 53 s on 16 CPU cores (AMD EPYC)
HSE06, self-consistent from converged r²SCAN orbitals (for the charges' error bars), in VASP at 500 eV, 28 atoms of S59 (P1), 4 k-points, 116 bands: 404 s on 16 CPU cores (AMD EPYC)
Bader basins in critic2, 28 atoms of S59 (P1), grid 96×160×192: 12.4 s with 16 CPU threads (AMD EPYC)
Hirshfeld charges in critic2, 28 atoms of S59 (P1), grid 96×160×192: 15.9 s with 16 CPU threads (AMD EPYC)
